# The insertion of one atom for S6: PtPb3Cl10

Its self-consistent runs, the preliminary ones and those for corrections included. Energies and band edges depend on the cutoff and k-points, and different programs and functionals share no zero
| Program | Functional | Cutoff (eV) | Cell | Å³/atom | k-points | Energy (eV) | Pressure (GPa) | Largest force (eV/Å) |
| --- | --- | --- | --- | --- | --- | --- | --- | --- |
| VASP | r2scan+rvv10 | 600 | Pb6Pt2Cl20Li1 | 25.712 | 3 | −589.30109 | 0.505 | 0.5568 |
| VASP | r2scan+rvv10 (spin) | 600 | Pb6Pt2Cl20Li1 | 25.712 | 3 | −589.40568 | 0.527 | 0.9602 |
| VASP | r2scan+rvv10 (spin) | 600 | Pb6Pt2Cl20Li1 | 25.712 | 3 | −589.40569 | 0.531 | 0.9611 |
| VASP | r2scan+rvv10 (spin) | 600 | Pb6Pt2Cl20Li1 | 25.846 | 3 | −589.77747 | 0.011 | 0.0294 |
| VASP | r2scan+rvv10 | 600 | Pb6Pt2Cl20Li1 | 25.737 | 3 | −589.22147 | 0.486 | 0.5438 |
| VASP | r2scan+rvv10 (spin) | 600 | Pb6Pt2Cl20Li1 | 25.737 | 3 | −589.33736 | 0.505 | 0.7934 |
| VASP | r2scan+rvv10 (spin) | 600 | Pb6Pt2Cl20Li1 | 25.737 | 3 | −589.33736 | 0.504 | 0.7933 |
| VASP | r2scan+rvv10 (spin) | 600 | Pb6Pt2Cl20Li1 | 25.803 | 3 | −589.63004 | 0.005 | 0.0234 |
| VASP | r2scan+rvv10 (spin) | 600 | Pb6Pt2Cl20Li1 | 25.844 | 3 | −589.77755 | 0.002 | 0.0042 |
| VASP | r2scan+rvv10 (spin) | 600 | Pb6Pt2Cl20Li1 | 25.846 | 3 | −589.77752 | 0.047 | 0.0154 |
| VASP | r2scan+rvv10 (spin) | 600 | Pb6Pt2Cl20Li1 | 25.846 | 3 | −589.77756 | 0.006 | 0.0040 |
| VASP | r2scan+rvv10 (spin) | 600 | Pb6Pt2Cl20Li1 | 25.846 | 10 | −589.76688 | 0.077 | 0.0117 |
| VASP | r2scan+rvv10 | 600 | Pb6Pt2Cl20 | 26.586 | 3 | −582.70589 | 0.024 | 0.0037 |
| VASP | r2scan+rvv10 | 600 | Pb6Pt2Cl20 | 26.586 | 7 | −582.69168 | 0.093 | 0.0152 |
| VASP | r2scan+rvv10 (spin) | 600 | Pb6Pt2Cl20Li1 | 25.846 | 10 | −589.76688 | 0.069 | 0.0121 |
| VASP | r2scan+rvv10 (spin) | 500 | Li1Cl1 | 16.998 | 10 | −14.03082 |  | 0.0000 |
| VASP | r2scan+rvv10 | 600 | Li1Cl1 | 16.451 | 10 | −14.03993 | −0.006 | 0.0000 |
| VASP | r2scan+rvv10 | 600 | Li1Cl1 | 16.451 | 35 | −14.04104 | 0.012 | 0.0000 |
| VASP | r2scan+rvv10 (spin) | 500 | Pb4Cl8 | 26.888 | 8 | −285.51118 |  | 0.0285 |
| VASP | r2scan+rvv10 | 600 | Pb4Cl8 | 25.829 | 6 | −285.58023 | −0.005 | 0.0029 |
| VASP | r2scan+rvv10 | 600 | Pb4Cl8 | 25.829 | 18 | −285.58314 | 0.064 | 0.0036 |
| VASP | r2scan+rvv10 (spin) | 500 | Pt2Pb2Cl12 | 25.897 | 7 | −297.76150 |  | 0.0985 |
| VASP | r2scan+rvv10 | 600 | Pt2Pb2Cl12 | 25.038 | 5 | −297.96430 | 0.009 | 0.0090 |
| VASP | r2scan+rvv10 | 600 | Pt2Pb2Cl12 | 25.010 | 5 | −297.96437 | 0.005 | 0.0007 |
| VASP | r2scan+rvv10 | 600 | Pt2Pb2Cl12 | 25.010 | 24 | −297.96611 | 0.079 | 0.0021 |
